# A search for the first reaction for F1-1: Sc2SnI8

Its self-consistent runs, the preliminary ones and those for corrections included. Energies and band edges depend on the cutoff and k-points, and different programs and functionals share no zero
| Program | Functional | Cutoff (eV) | Cell | Å³/atom | k-points | Energy (eV) | Pressure (GPa) | Largest force (eV/Å) |
| --- | --- | --- | --- | --- | --- | --- | --- | --- |
| VASP | r2scan+rvv10 (spin) | 500 | Sc2I6 | 40.857 | 4 | −184.59865 |  | 0.0376 |
| VASP | r2scan+rvv10 | 600 | Sc2I6 | 38.146 | 4 | −184.68624 | −0.011 | 0.0019 |
| VASP | r2scan+rvv10 | 600 | Sc2I6 | 38.146 | 15 | −184.68634 | −0.013 | 0.0025 |
| VASP | r2scan+rvv10 (spin) | 500 | Sn3I6 | 40.501 | 7 | −223.63138 |  | 0.0540 |
| VASP | r2scan+rvv10 | 600 | Sn3I6 | 38.609 | 6 | −223.70670 | 0.012 | 0.0159 |
| VASP | r2scan+rvv10 | 600 | Sn3I6 | 38.609 | 20 | −223.69228 | 0.030 | 0.0312 |
| VASP | r2scan+rvv10 (spin) | 500 | Sn5I10 | 43.650 | 4 | −372.75196 |  | 0.0657 |
| VASP | r2scan+rvv10 | 600 | Sn5I10 | 40.909 | 4 | −372.88663 | −0.009 | 0.0076 |
| VASP | r2scan+rvv10 | 600 | Sn5I10 | 40.909 | 8 | −372.89986 | 0.002 | 0.0093 |
| VASP | r2scan+rvv10 | 600 | O1H2 | 650.000 | 1 | −15.06425 | −0.002 | 0.0013 |
| VASP | r2scan+rvv10 | 600 | O1H2 | 650.000 | 1 | −15.06427 | −0.002 | 0.0012 |
| VASP | r2scan+rvv10 (spin) | 500 | H24O12 | 7.553 | 6 | −189.25167 |  | 0.1471 |
| VASP | r2scan+rvv10 | 600 | H24O12 | 7.623 | 6 | −189.36414 | 0.038 | 0.0126 |
| VASP | r2scan+rvv10 | 600 | H24O12 | 7.623 | 16 | −189.36403 | −0.232 | 0.0126 |
| VASP | r2scan+rvv10 (spin) | 500 | H24O12 | 7.799 | 6 | −189.14530 |  | 0.1302 |
| VASP | r2scan+rvv10 | 600 | H24O12 | 7.701 | 6 | −189.29033 | 0.054 | 0.0072 |
| VASP | r2scan+rvv10 | 600 | H24O12 | 7.701 | 18 | −189.29000 | −0.189 | 0.0077 |
| VASP | r2scan+rvv10 (spin) | 500 | H8O4 | 6.227 | 12 | −63.04217 |  | 0.1829 |
| VASP | r2scan+rvv10 | 600 | H8O4 | 6.065 | 12 | −63.09342 | 0.128 | 0.0228 |
| VASP | r2scan+rvv10 | 600 | H8O4 | 6.065 | 40 | −63.09322 | −0.156 | 0.0229 |
| VASP | r2scan+rvv10 (spin) | 500 | Sc2H24I6O12 | 13.487 | 6 | −376.07163 |  | 0.3132 |
| VASP | r2scan+rvv10 | 600 | Sc2H24I6O12 | 13.637 | 5 | −376.28018 | 0.001 | 0.0175 |
| VASP | r2scan+rvv10 | 600 | Sc2H24I6O12 | 13.637 | 14 | −376.28138 | −0.094 | 0.0193 |
